# Phonons of AlHgO2 in DFT: YScAl16Hg2O28

Calculated with VASP (r²SCAN+rVV10) and phonopy.

## The displacements

| Run | Atom | Displacement (Å) | Energy above the undisplaced cell (meV) | Restoring force over displacement (eV/Å²) | Electronic steps |
| --- | --- | --- | --- | --- | --- |
| 1 | O 1 | −0.0045 −0.0105 −0.0164 | 3.52 | 16.314 | 12 |
| 2 | O 1 | −0.0138 0.0000 0.0145 | 2.17 | 10.931 | 12 |
| 3 | O 25 | −0.0045 −0.0105 −0.0164 | 2.98 | 14.212 | 12 |
| 4 | O 25 | −0.0138 0.0000 0.0145 | 4.10 | 20.353 | 12 |
| 5 | Al 49 | −0.0045 −0.0105 −0.0164 | 3.79 | 18.266 | 12 |
| 6 | Al 49 | −0.0138 0.0000 0.0145 | 3.95 | 20.080 | 12 |
| 7 | Hg 73 | −0.0045 −0.0105 −0.0164 | 2.02 | 10.279 | 12 |
| 8 | Hg 73 | −0.0138 0.0000 0.0145 | 0.81 | 3.236 | 12 |
| 9 | O 1 | 0.0045 0.0105 0.0164 | 3.37 | 17.002 | 12 |
| 10 | O 1 | 0.0138 0.0000 −0.0145 | 2.31 | 10.974 | 12 |
| 11 | O 25 | 0.0045 0.0105 0.0164 | 2.80 | 13.573 | 12 |
| 12 | O 25 | 0.0138 0.0000 −0.0145 | 4.10 | 20.161 | 12 |
| 13 | Al 49 | 0.0045 0.0105 0.0164 | 3.68 | 18.018 | 12 |
| 14 | Al 49 | 0.0138 0.0000 −0.0145 | 4.06 | 19.502 | 12 |
| 15 | Hg 73 | 0.0045 0.0105 0.0164 | 2.29 | 10.188 | 12 |
| 16 | Hg 73 | 0.0138 0.0000 −0.0145 | 0.55 | 3.054 | 12 |

## The run that the report quotes

```
DAV:   6    -0.181824280573E+04   -0.58427E-04   -0.47389E-04  8552   0.818E-02    0.287E-01
DAV:   7    -0.181824286980E+04   -0.64067E-04   -0.26927E-04  8832   0.535E-02    0.789E-02
DAV:   8    -0.181824279714E+04    0.72661E-04   -0.64846E-05  8168   0.449E-02    0.200E-02
DAV:   9    -0.181824281183E+04   -0.14694E-04   -0.22914E-05  6952   0.110E-02    0.150E-02
DAV:  10    -0.181824280673E+04    0.50997E-05   -0.29028E-06  3840   0.104E-02    0.491E-03
DAV:  11    -0.181824281557E+04   -0.88389E-05   -0.22042E-06  3840   0.393E-03    0.200E-03
DAV:  12    -0.181824281320E+04    0.23719E-05   -0.68899E-07  3816   0.383E-03
   1 F= -.18182428E+04 E0= -.18182428E+04  d E =-.478225E-29
```

```
  FREE ENERGIE OF THE ION-ELECTRON SYSTEM (eV)
  ---------------------------------------------------
  free  energy   TOTEN  =     -1818.24281320 eV

  energy  without entropy=    -1818.24281320  energy(sigma->0) =    -1818.24281320
 POSITION                                       TOTAL-FORCE (eV/Angst)
 -----------------------------------------------------------------------------------
      0.35417     -7.98331      2.46752         0.017107     -0.000000      0.069750
     -2.12406     -5.08028     -6.58121         0.005586      0.003083      0.006096
      0.35417     -2.17727      2.46752         0.003750      0.000000      0.005497
      0.35417     -5.08029      2.46752         0.005586     -0.003083      0.006096
     -3.30131     -7.98331      2.43155         0.001836     -0.000000      0.001278
     -3.30131    -10.88633      2.43155         0.001152     -0.000758      0.002523
     -3.30131     -2.17727      2.43155         0.001755     -0.000000      0.004741
     -3.30131     -5.08029      2.43155         0.001152      0.000758      0.002523
     -6.95678     -7.98331      2.39559         0.002302     -0.000000      0.004426
     -4.47856     -5.08029     11.44431        -0.001188     -0.002879      0.007999
     -4.47856     -7.98331     11.44431        -0.002348     -0.000000      0.008923
     -6.95678     -5.08028      2.39559        -0.001188      0.002879      0.007999
     -6.36414     -6.53179     15.52203         0.002283      0.000704     -0.009389
     -8.84237     -3.62878      6.47331         0.002283     -0.000704     -0.009389
     -8.84237     -6.53179      6.47331        -0.002275      0.000020     -0.004498
     -8.84237     -9.43482      6.47331        -0.002275     -0.000020     -0.004498
     -1.53142     -6.53180      6.54524        -0.026318      0.024461      0.017819
     -4.00964     -3.62878     -2.50348        -0.026318     -0.024461      0.017819
     -4.00964     -6.53180     -2.50348        -0.001073     -0.002510     -0.002852
     -1.53142     -3.62878      6.54524        -0.001073      0.002510     -0.002852
     -5.18689     -6.53179      6.50928        -0.004975      0.000333     -0.003866
     -5.18689     -9.43482      6.50928        -0.004975     -0.000333     -0.003866
     -5.18689     -0.72576      6.50928        -0.003173     -0.000426     -0.004893
     -5.18689     -3.62878      6.50928        -0.003173      0.000426     -0.004893
      0.30770     -7.98330      5.03211         0.395762      0.000000     -0.183357
     -2.15675     -5.08028     -4.03112         0.008400     -0.001155     -0.000582
     -2.15675     -7.98331     -4.03112         0.002675     -0.000000      0.003628
      0.32147     -5.08028      5.01760         0.008400      0.001155     -0.000582
     -3.33400     -7.98330      4.98164        -0.004382     -0.000000      0.001894
     -5.81223     -5.08028     -4.06709        -0.001060     -0.002211      0.002654
     -3.33400     -2.17727      4.98164         0.000935     -0.000000      0.003640
     -3.33400     -5.08028      4.98164        -0.001060      0.002211      0.002654
     -6.98948     -7.98331      4.94567         0.000132     -0.000000      0.003387
     -4.51125     -5.08029     13.99439        -0.004290     -0.003926      0.000154
     -6.98948     -2.17727      4.94567        -0.006811     -0.000000      0.000179
     -6.98948     -5.08028      4.94567        -0.004290      0.003926      0.000154
     -6.33145     -6.53179     12.97195        -0.055336     -0.046225      0.016877
     -8.80967     -3.62878      3.92323        -0.055336      0.046225      0.016877
     -8.80967     -6.53180      3.92323        -0.000189      0.002853     -0.003611
     -6.33145     -3.62878     12.97195        -0.000189     -0.002853     -0.003611
     -1.49872     -6.53180      3.99516        -0.012826      0.016166     -0.021996
     -1.49872     -9.43482      3.99516        -0.012826     -0.016166     -0.021996
     -3.97695     -6.53180     -5.05357        -0.000559     -0.000939     -0.003433
     -1.49872     -3.62878      3.99516        -0.000559      0.000939     -0.003433
     -5.15420     -6.53180      3.95919        -0.004056      0.000898     -0.003849
     -5.15420     -9.43482      3.95919        -0.004056     -0.000898     -0.003849
     -2.67597     -6.53179     13.00792        -0.004611     -0.000830     -0.003293
     -5.15420     -3.62878      3.95919        -0.004611      0.000830     -0.003293
      0.33410     -6.53180      3.67120        -0.040859      0.005094      0.025995
      0.33410     -9.43482      3.67120        -0.040859     -0.005094      0.025995
     -2.14413     -6.53180     -5.37752        -0.005612     -0.001220      0.002935
      0.33410     -3.62878      3.67120        -0.005612      0.001220      0.002935
     -3.32138     -6.53180      3.63524         0.001753     -0.000429      0.005763
     -3.32138     -9.43482      3.63524         0.001753      0.000429      0.005763
     -3.32138     -0.72576      3.63524        -0.002849      0.001020      0.003136
     -3.32138     -3.62878      3.63524        -0.002849     -0.001020      0.003136
     -6.97685     -6.53180      3.59927        -0.001683     -0.002241      0.002026
     -6.97685     -9.43482      3.59927        -0.001683      0.002241      0.002026
     -4.49863     -6.53180     12.64800         0.013009      0.000041     -0.000436
     -6.97685     -3.62878      3.59927         0.013009     -0.000041     -0.000436
     -8.82230     -2.17727      5.26962        -0.077224      0.000000      0.021946
     -8.82230     -5.08028      5.26962         0.000535     -0.008786      0.008265
     -8.82230     -7.98331      5.26962         0.002970     -0.000000     -0.001811
     -6.34407     -5.08028     14.31835         0.000535      0.008786      0.008265
     -1.51135     -7.98331      5.34155        -0.091140     -0.000000      0.031387
     -3.98957     -5.08028     -3.70717         0.002102      0.010107      0.000030
     -1.51135     -2.17726      5.34155         0.003226     -0.000000     -0.003170
     -1.51135     -5.08028      5.34155         0.002102     -0.010107      0.000030
     -5.16682     -7.98331      5.30559         0.007742     -0.000000     -0.002872
     -5.16682    -10.88632      5.30559         0.008010      0.000844     -0.002288
     -5.16682     -2.17727      5.30559         0.008145     -0.000000     -0.001755
     -5.16682     -5.08028      5.30559         0.008010     -0.000844     -0.002288
     -6.10031     -7.98331     10.00964         0.002890     -0.000000     -0.014035
     -8.57854     -5.08028      0.96092        -0.000896     -0.000885     -0.011112
     -6.10031     -2.17727     10.00964        -0.001304      0.000000     -0.008985
     -6.10031     -5.08028     10.00964        -0.000896      0.000885     -0.011112
     -1.26759     -7.98331      1.03285        -0.009789      0.000000     -0.010828
     -1.26759    -10.88632      1.03285        -0.001853     -0.000601     -0.008693
     -1.26759     -2.17727      1.03285        -0.000886     -0.000000     -0.009372
     -1.26759     -5.08028      1.03285        -0.001853      0.000601     -0.008693
     -4.92306     -7.98331      0.99688        -0.000067     -0.000000     -0.007730
     -2.44484     -5.08028     10.04560         0.000883     -0.000417     -0.008440
     -4.92306     -2.17727      0.99688         0.001107     -0.000000     -0.009172
     -4.92306     -5.08028      0.99688         0.000883      0.000417     -0.008440
      0.09034     -6.53179      7.97991        -0.005692     -0.002168      0.000030
     -2.38789     -3.62878     -1.06881        -0.005692      0.002168      0.000030
     -2.38789     -6.53180     -1.06881        -0.000038      0.001498      0.007095
     -2.38789     -9.43482     -1.06881        -0.000038     -0.001498      0.007095
     -3.56514     -6.53180      7.94395         0.006181      0.000205      0.004427
     -3.56514     -9.43482      7.94395         0.006181     -0.000205      0.004427
     -6.04336     -6.53180     -1.10478         0.000648      0.000287      0.007991
     -3.56514     -3.62878      7.94395         0.000648     -0.000287      0.007991
     -7.22061     -6.53180      7.90798         0.001030      0.000323      0.008614
     -7.22061     -9.43482      7.90798         0.001030     -0.000323      0.008614
     -7.22061     -0.72576      7.90798         0.000647      0.000065      0.009008
     -7.22061     -3.62878      7.90798         0.000647     -0.000065      0.009008
 -----------------------------------------------------------------------------------
    total drift:                                0.000646      0.000000      0.000232
```

## Frequencies at the wave vectors that the supercell holds, in THz

(0.000, −0.333, 0.333): 0.24 0.96 1.60 2.00 2.43 3.95 5.39 6.25 6.58 9.12 10.87 11.14 11.37 12.86 12.99 13.77 14.88 15.24 16.42 17.14 17.79 18.65 23.62 24.64

(0.500, 0.000, 0.000): 1.10 1.10 2.76 2.76 3.96 3.96 8.70 8.70 10.11 10.11 10.67 10.67 12.22 12.22 13.15 13.15 16.13 16.13 18.07 18.07 18.90 18.90 22.04 22.04

(−0.250, −0.167, −0.333): 1.24 1.59 2.04 2.32 2.80 3.97 5.95 7.09 9.48 10.19 10.72 11.41 12.14 13.08 13.49 14.05 14.39 15.77 17.14 17.17 17.84 18.64 22.80 23.67

(0.500, −0.333, 0.333): 1.61 1.61 2.81 2.81 3.96 3.96 9.54 9.54 10.35 10.35 11.64 11.64 12.64 12.64 14.62 14.62 16.39 16.39 17.16 17.16 17.81 17.81 22.50 22.50

(−0.250, 0.500, 0.000): 1.68 1.87 2.28 2.35 2.83 4.19 8.22 9.10 9.79 10.17 10.94 11.87 12.09 12.38 13.76 14.47 15.70 15.75 16.98 17.36 17.65 18.10 23.23 23.23
